# The removal of an element for S1: Tb2H5Cl

Its self-consistent runs, the preliminary ones and those for corrections included. Energies and band edges depend on the cutoff and k-points, and different programs and functionals share no zero
| Program | Functional | Cutoff (eV) | Cell | Å³/atom | k-points | Energy (eV) | Pressure (GPa) | Largest force (eV/Å) |
| --- | --- | --- | --- | --- | --- | --- | --- | --- |
| VASP | r2scan+rvv10 (spin, 4f in the core) | 500 | Tb3 | 33.575 | 10 | −92.89782 |  | 0.0055 |
| VASP | r2scan+rvv10 (spin, 4f in the core) | 600 | Tb3 | 31.987 | 14 | −92.92349 | 0.058 | 0.0089 |
| VASP | r2scan+rvv10 (4f in the core) | 500 | Tb3 | 31.987 | 42 | −92.92407 |  | 0.0731 |
| VASP | r2scan+rvv10 (spin, 4f in the core) | 500 | Tb3 | 31.987 | 42 | −92.92467 |  | 0.0617 |
| VASP | r2scan+rvv10 (spin, 4f in the core) | 500 | Tb3 | 31.987 | 42 | −92.98747 |  | 0.1335 |
| VASP | r2scan+rvv10 (spin, 4f in the core) | 500 | Tb6 | 31.987 | 64 | −185.84871 |  | 0.0622 |
| VASP | r2scan+rvv10 (spin, 4f in the core) | 500 | Tb3 | 31.987 | 48 | −92.92672 |  | 0.0526 |
| VASP | r2scan+rvv10 (spin, 4f in the core) | 600 | Tb3 | 32.357 | 14 | −92.96493 | −0.014 | 0.0030 |
| VASP | r2scan+rvv10 (spin, 4f in the core) | 600 | Tb3 | 32.357 | 130 | −92.99120 | −0.171 | 0.0030 |
